# Searches of neighbouring compositions: BaCaPb4Br2O5

DFT here is VASP in r²SCAN+rVV10. “The potential” is a learned interatomic potential.

Ba2Pb2Br2O3, as DFT relaxed it:
Aea2; a 11.106, b 14.193, c 5.979, α 90.0, β 90.0, γ 90.0
Ba 8b 0.119 0.380 0.417
Pb 8b 0.345 0.077 0.999
Br 8b 0.122 0.261 0.928
O 4a 0.000 0.000 0.670
O 8b 0.283 0.488 0.206
Ba has 7 Br/O at 2.55–3.49 Å; Pb has 3 O at 2.26–2.28 Å.

The relaxation of Ba2Pb2Br2O3 on the coarser k-mesh, printed by the script:
step   energy/eV  volume/Å³  force/(eV/Å)  pressure/GPa  cycles
   1  -456.43015      465.3        0.2814          0.91      10
   2  -456.43325    474.657        0.2829          0.29      14
   3  -456.46365    470.502        0.0208         0.034      12
   4  -456.46425    470.372        0.0052         0.054      11
   5  -456.46417    471.198        0.0066        -0.046      13

VASP's OSZICAR for Ba2Pb2Br2O3, on the final 4×4×2 k-mesh:
       N       E                     dE             d eps       ncg     rms          rms(c)
DAV:   1    -0.456481791306E+03   -0.45648E+03   -0.38095E+00  4024   0.143E+01    0.157E+00
DAV:   2    -0.456469894512E+03    0.11897E-01   -0.35556E-01  5080   0.447E+00    0.959E-01
DAV:   3    -0.456465177560E+03    0.47170E-02   -0.89885E-02  5048   0.182E+00    0.514E-01
DAV:   4    -0.456464866442E+03    0.31112E-03   -0.23348E-02  5464   0.142E+00    0.274E-01
DAV:   5    -0.456464523097E+03    0.34334E-03   -0.70683E-03  4648   0.476E-01    0.909E-02
DAV:   6    -0.456464537518E+03   -0.14421E-04   -0.12310E-03  5144   0.217E-01    0.605E-02
DAV:   7    -0.456464586308E+03   -0.48790E-04   -0.30350E-04  4664   0.877E-02    0.339E-02
DAV:   8    -0.456464562905E+03    0.23403E-04   -0.41342E-05  3856   0.856E-02    0.112E-02
DAV:   9    -0.456464565047E+03   -0.21422E-05   -0.50853E-05  3904   0.343E-02
   1 F= -.45646457E+03 E0= -.45646457E+03  d E =-.856626E-83

Pb5Br2O4, as DFT relaxed it:
P-1; a 7.326, b 8.878, c 8.897, α 91.8, β 113.0, γ 96.5
Pb 2i 0.814 0.518 0.097
Pb 2i 0.807 0.354 0.491
Pb 2i 0.203 0.269 0.285
Pb 2i 0.788 0.919 0.263
Pb 2i 0.823 0.133 0.880
Br 2i 0.524 0.804 0.934
Br 2i 0.521 0.407 0.702
O 2i 0.013 0.253 0.722
O 2i 0.970 0.047 0.150
O 2i 0.025 0.423 0.366
O 2i 0.982 0.655 0.958
Pb has 3 to 7 Br/O at 2.20–3.49 Å.

The relaxation of Pb5Br2O4 on the coarser k-mesh, printed by the script:
step   energy/eV  volume/Å³  force/(eV/Å)  pressure/GPa  cycles
   1     -681.54    513.217        0.3508         1.547      11
   2  -681.56789    523.546        0.3471         0.951      17
   3  -681.59678    527.275        0.0505        -0.007      12
   4  -681.59843    527.199        0.0386        -0.049      11

VASP's OSZICAR for Pb5Br2O4, on the final 4×3×3 k-mesh:
       N       E                     dE             d eps       ncg     rms          rms(c)
DAV:   1    -0.682066368115E+03   -0.68207E+03   -0.38769E+00  7048   0.180E+01    0.391E+00
DAV:   2    -0.681577187677E+03    0.48918E+00   -0.10836E+00  8400   0.127E+01    0.847E-01
DAV:   3    -0.681615125015E+03   -0.37937E-01   -0.40239E-01  9128   0.261E+00    0.851E-01
DAV:   4    -0.681620523292E+03   -0.53983E-02   -0.79211E-02  9832   0.279E+00    0.602E-01
DAV:   5    -0.681611774853E+03    0.87484E-02   -0.30790E-02  9448   0.141E+00    0.102E-01
DAV:   6    -0.681612190396E+03   -0.41554E-03   -0.63734E-03  9000   0.363E-01    0.565E-02
DAV:   7    -0.681612233817E+03   -0.43421E-04   -0.26688E-04  8736   0.947E-02    0.219E-02
DAV:   8    -0.681612230401E+03    0.34154E-05   -0.21141E-05  5560   0.548E-02
   1 F= -.68161223E+03 E0= -.68161223E+03  d E =-.253464E-39

BaPb6Br2O6, as DFT relaxed it:
P21212; a 10.304, b 10.863, c 6.156, α 90.0, β 90.0, γ 90.0
Ba 2b 0.000 0.500 0.941
Pb 4c 0.654 0.422 0.756
Pb 4c 0.747 0.776 0.774
Pb 4c 0.378 0.367 0.236
Br 4c 0.063 0.352 0.436
O 4c 0.428 0.646 0.067
O 4c 0.671 0.824 0.120
O 4c 0.258 0.411 0.933
Ba has 8 Br/O at 2.63–3.56 Å; Pb has 3 or 4 Br/O at 2.22–3.18 Å.

The relaxation of BaPb6Br2O6 on the coarser k-mesh, printed by the script:
step   energy/eV  volume/Å³  force/(eV/Å)  pressure/GPa  cycles
   1  -888.22871    673.681        0.3402         1.561       8
   2  -888.26044    687.241        0.3286         0.878      16
   3  -888.30511    689.345        0.0349        -0.006      12
   4   -888.3062    689.074        0.0343        -0.049      12

VASP's OSZICAR for BaPb6Br2O6, on the final 4×3×2 k-mesh:
       N       E                     dE             d eps       ncg     rms          rms(c)
DAV:   1    -0.888355032529E+03   -0.88836E+03   -0.54264E+00  6192   0.166E+01    0.189E+00
DAV:   2    -0.888335618106E+03    0.19414E-01   -0.61309E-01  7888   0.486E+00    0.998E-01
DAV:   3    -0.888337139540E+03   -0.15214E-02   -0.11598E-01  7880   0.190E+00    0.610E-01
DAV:   4    -0.888336970281E+03    0.16926E-03   -0.17787E-02  7904   0.124E+00    0.284E-01
DAV:   5    -0.888337464175E+03   -0.49389E-03   -0.67542E-03  7128   0.359E-01    0.104E-01
DAV:   6    -0.888337411210E+03    0.52965E-04   -0.10254E-03  8072   0.226E-01    0.477E-02
DAV:   7    -0.888337450152E+03   -0.38942E-04   -0.40944E-04  6424   0.870E-02    0.307E-02
DAV:   8    -0.888337440140E+03    0.10012E-04   -0.28152E-05  4344   0.583E-02    0.148E-02
DAV:   9    -0.888337441763E+03   -0.16223E-05   -0.48683E-05  4920   0.427E-02
   1 F= -.88833744E+03 E0= -.88833744E+03  d E =-.215551-130

PbO, as DFT relaxed it:
P4/nmm (origin choice 1); a 3.985, b 3.985, c 5.025, α 90.0, β 90.0, γ 90.0
Pb 2c 0.500 0.000 0.236
O 2a 0.500 0.500 0.000
Pb has 4 O at 2.32 Å.

The relaxation of PbO on the coarser k-mesh, printed by the script:
step   energy/eV  volume/Å³  force/(eV/Å)  pressure/GPa  cycles
   1  -127.69711     84.921        0.1228        -0.824       8
   2   -127.7068     83.228        0.1306        -0.402      10
   3  -127.71627     79.609        0.0481         0.247      10
   4  -127.71657     79.813        0.0018         0.007      11

VASP's OSZICAR for PbO, on the final 6×6×5 k-mesh:
       N       E                     dE             d eps       ncg     rms          rms(c)
DAV:   1    -0.127782765928E+03   -0.12778E+03   -0.16720E+00  4128   0.115E+01    0.154E+00
DAV:   2    -0.127721828165E+03    0.60938E-01   -0.56727E-01  5248   0.476E+00    0.696E-01
DAV:   3    -0.127719608895E+03    0.22193E-02   -0.31322E-02  4032   0.145E+00    0.335E-01
DAV:   4    -0.127719691558E+03   -0.82663E-04   -0.67646E-03  4784   0.773E-01    0.940E-02
DAV:   5    -0.127719535563E+03    0.15599E-03   -0.10456E-03  4816   0.357E-01    0.335E-02
DAV:   6    -0.127719552171E+03   -0.16608E-04   -0.11076E-04  4112   0.795E-02    0.119E-02
DAV:   7    -0.127719550928E+03    0.12432E-05   -0.59169E-06  4224   0.252E-02    0.138E-03
DAV:   8    -0.127719551572E+03   -0.64420E-06   -0.41376E-07  2656   0.421E-03
   1 F= -.12771955E+03 E0= -.12771955E+03  d E =-.124709E-24

The lowest states of the two searches for BaCaPb2Br2O3, in the potential:
group  atoms  Å³/atom  meV/atom
Pc        18    24.25       0.0
P1        18    23.84       0.4
Pc        18    23.84       2.5
P1        54    23.42       6.4
C2        18    24.37       6.5
P1        18    24.09       7.6
P1        18    23.60      10.9
P1        18    24.21      11.3
P1        18    24.56      11.4
P1        18    24.06      14.4
P-1       18    23.61      15.0
P1        18    24.05      20.5

The lowest of them:
Pc; a 7.424, b 10.618, c 5.905, α 90.0, β 110.4, γ 90.0
Ba 2a 0.782 0.874 0.075
Ca 2a 0.752 0.607 0.525
Pb 2a 0.378 0.898 0.309
Pb 2a 0.390 0.400 0.473
Br 2a 0.011 0.391 0.720
Br 2a 0.006 0.848 0.682
O 2a 0.549 0.034 0.177
O 2a 0.575 0.460 0.250
O 2a 0.566 0.744 0.245
Ba has 7 Br/O at 2.57–3.40 Å; Ca has 6 Br/O at 2.27–3.12 Å; Pb has 3 O at 2.22–2.30 Å.

The lowest states of the two searches for BaCaPb3Br2O4, in the potential:
group  atoms  Å³/atom  meV/atom
Cc        22    24.96       0.0
Cc        22    24.96       0.0
P31       33    25.02       2.7
P1        33    25.00       3.8
P1        33    25.00       3.8
Cc        22    25.00       7.0
Cc        22    25.02       7.0
P1        22    24.48       8.6
Pc        44    25.07       8.7
P1        33    25.04       8.8
P1        22    25.02       9.0
Cc        22    25.04      10.0

The lowest of them:
Cc; a 12.797, b 7.128, c 12.103, α 90.0, β 95.9, γ 90.0
Ba 4a 0.895 0.072 0.412
Ca 4a 0.570 0.105 0.338
Pb 4a 0.926 0.439 0.061
Pb 4a 0.648 0.201 0.052
Pb 4a 0.665 0.724 0.086
Br 4a 0.930 0.875 0.185
Br 4a 0.729 0.441 0.337
O 4a 0.586 0.978 0.164
O 4a 0.510 0.283 0.479
O 4a 0.709 0.043 0.471
O 4a 0.501 0.872 0.445
Ba has 6 Br/O at 2.54–3.44 Å; Ca has 6 Br/O at 2.31–3.14 Å; Pb has 3 O at 2.18–2.32 Å.

The lowest states of the two searches for BaCaPb6Br2O7, in the potential:
group  atoms  Å³/atom  meV/atom
Pc        34    23.41       0.0
P1        34    23.50       8.0
P1        34    24.00      15.9
P1        34    23.13      16.5
P1        17    24.85      16.7
P1        34    23.61      16.8
P1        34    23.91      17.2
P-1       34    24.09      18.2
P1        34    23.69      18.7
P1        17    23.62      19.3
C2        34    24.73      19.8
P1        17    24.44      21.3

The lowest of them:
Pc; a 9.004, b 7.543, c 13.859, α 90.0, β 122.3, γ 90.0
Ba 2a 0.643 0.092 0.047
Ca 2a 0.149 0.012 0.781
Pb 2a 0.626 0.564 0.075
Pb 2a 0.146 0.505 0.830
Pb 2a 0.422 0.318 0.765
Pb 2a 0.954 0.772 0.017
Pb 2a 0.494 0.796 0.785
Pb 2a 0.030 0.296 0.064
Br 2a 0.297 0.932 0.026
Br 2a 0.835 0.915 0.299
O 2a 0.433 0.051 0.826
O 2a 0.430 0.402 0.924
O 2a 0.136 0.302 0.708
O 2a 0.837 0.384 0.103
O 2a 0.960 0.028 0.091
O 2a 0.229 0.722 0.758
O 2a 0.668 0.761 0.974
Ba has 7 Br/O at 2.62–3.24 Å; Ca has 6 Br/O at 2.27–3.02 Å; Pb has 3 or 4 Br/O at 2.16–3.26 Å.

The lowest states of the two searches for Ba2Pb2Br2O3, in the potential:
group  atoms  Å³/atom  meV/atom
Aea2      18    25.85       0.0
P-1       18    24.89       0.8
C2/c      18    25.50       4.2
P1        18    25.52       7.8
P1        18    25.83       8.3
P1        18    25.83       8.3
C2/c      18    25.82      10.6
P-1       18    25.48      10.6
P-1       18    25.79      10.8
P1        18    25.74      11.0
P1        18    25.73      11.0
P1        18    25.64      12.0

The lowest of them:
Aea2; a 11.016, b 14.257, c 5.925, α 90.0, β 90.0, γ 90.0
Ba 8b 0.118 0.122 0.083
Pb 8b 0.343 0.426 0.500
Br 8b 0.122 0.237 0.573
O 4a 0.000 0.000 0.332
O 8b 0.283 0.014 0.292
Ba has 7 Br/O at 2.56–3.44 Å; Pb has 3 O at 2.24–2.26 Å.

The lowest of them:
P1; a 6.894, b 9.170, c 9.692, α 90.0, β 69.2, γ 89.9
Ba 0.142 0.974 0.348
Ba 0.760 0.812 0.114
Ba 0.099 0.474 0.433
Ba 0.483 0.312 0.667
Pb 0.021 0.239 0.105
Pb 0.222 0.738 0.676
Pb 0.893 0.465 0.845
Pb 0.734 0.739 0.676
Pb 0.348 0.965 0.936
Pb 0.509 0.237 0.105
Br 0.263 0.646 0.103
Br 0.639 0.531 0.352
Br 0.601 0.031 0.429
Br 0.976 0.146 0.678
O 0.186 0.248 0.262
O 0.040 0.998 0.105
O 0.057 0.748 0.519
O 0.486 0.996 0.105
O 0.894 0.716 0.844
O 0.754 0.497 0.676
O 0.348 0.216 0.937
O 0.200 0.496 0.676
Ba has 5 or 7 Br/O at 2.56–3.57 Å; Pb has 3 or 4 Br/O at 2.19–3.30 Å.

The lowest states of the two searches for BaPb3Br4O2, in the potential:
group  atoms  Å³/atom  meV/atom
Pm        20    27.32       0.0
Pmc21     20    27.32       0.0
P-1       20    26.76       7.6
P-1       20    28.74       8.0
Pmn21     20    27.89       8.1
P-1       60    27.37       8.4
P-1       20    27.41       9.1
P21/m     20    27.71       9.2
P1        10    27.36      10.6
P-1       20    27.21      13.5
P-1       40    27.32      14.6
P-1       20    27.01      14.7

The lowest of them:
Pm; a 7.814, b 5.960, c 11.734, α 90.0, β 90.6, γ 90.0
Ba 1b 0.173 0.500 0.387
Ba 1b 0.853 0.500 0.885
Pb 1a 0.808 0.000 0.647
Pb 1a 0.178 0.000 0.149
Pb 1a 0.541 0.000 0.329
Pb 1a 0.467 0.000 0.837
Pb 1b 0.483 0.500 0.669
Pb 1b 0.511 0.500 0.159
Br 1b 0.330 0.500 0.935
Br 1a 0.354 0.000 0.544
Br 1b 0.641 0.500 0.436
Br 1a 0.666 0.000 0.045
Br 1b 0.966 0.500 0.149
Br 1b 0.024 0.500 0.639
Br 1a 0.029 0.000 0.843
Br 1a 0.981 0.000 0.352
O 2c 0.650 0.756 0.754
O 2c 0.352 0.758 0.246
Ba has 9 Br/O at 2.66–3.82 Å; Pb has 3 to 5 Br/O at 2.23–3.43 Å.

The lowest states of the two searches for BaPb4Br4O3, in the potential:
group  atoms  Å³/atom  meV/atom
P-1       24    26.45       0.0
Cm        24    27.51       4.1
P-1       24    26.64       6.0
P1        48    26.55       6.8
Pm        48    27.17       7.1
P1        48    26.66       7.4
P1        48    26.53       7.5
P1        24    27.42       7.6
P1        24    26.05       8.1
P1        48    26.48       8.7
P1        24    26.73       9.4
P1        48    26.57       9.5

The lowest of them:
P-1; a 7.249, b 7.782, c 11.956, α 97.2, β 95.4, γ 106.7
Ba 2i 0.608 0.783 0.448
Pb 2i 0.419 0.629 0.117
Pb 2i 0.858 0.521 0.200
Pb 2i 0.395 0.113 0.108
Pb 2i 0.881 0.998 0.197
Br 2i 0.717 0.593 0.653
Br 2i 0.294 0.791 0.642
Br 2i 0.983 0.739 0.008
Br 2i 0.787 0.126 0.651
O 2i 0.719 0.734 0.250
O 2i 0.427 0.600 0.917
O 2i 0.402 0.067 0.916
Ba has 7 Br/O at 2.59–3.51 Å; Pb has 4 to 6 Br/O at 2.23–3.51 Å.

The lowest states of the two searches for BaPb6Br2O6, in the potential:
group   atoms  Å³/atom  meV/atom
P21212     30    22.46       0.0
P21/m      30    21.00      14.0
P21/m      30    21.00      14.0
Pm         45    20.99      14.2
P-6        15    20.97      14.6
P-6        15    20.97      14.7
P-1        60    23.71      25.9
P-1        15    23.77      26.2
P-1        30    23.75      26.2
Pm         30    21.33      32.0
P1         60    22.80      36.7
P1         30    22.76      37.1

The lowest of them:
P21212; a 10.267, b 10.821, c 6.063, α 90.0, β 90.0, γ 90.0
Ba 2b 0.000 0.500 0.942
Pb 4c 0.654 0.422 0.755
Pb 4c 0.747 0.775 0.772
Pb 4c 0.380 0.365 0.237
Br 4c 0.064 0.354 0.437
O 4c 0.427 0.648 0.066
O 4c 0.672 0.824 0.120
O 4c 0.260 0.411 0.933
Ba has 8 Br/O at 2.62–3.50 Å; Pb has 3 or 4 Br/O at 2.20–3.14 Å.

The lowest states of the two searches for BaPb7Br2O7, in the potential:
group  atoms  Å³/atom  meV/atom
P1        17    23.87       0.0
P1        34    23.86       0.0
P1        17    23.46       3.0
P1        17    23.17       3.6
P1        17    23.27       4.8
P1        17    23.57       5.2
Pm        34    23.72       6.7
P1        34    23.74       6.8
P1        34    24.14       7.0
P1        17    23.70       7.8
P1        34    23.97       8.0
P1        17    23.87       8.0

The lowest of them:
P1; a 7.410, b 7.609, c 8.305, α 77.0, β 77.6, γ 63.8
Ba 0.962 0.133 0.567
Pb 0.465 0.132 0.562
Pb 0.651 0.788 0.919
Pb 0.585 0.264 0.965
Pb 0.034 0.666 0.507
Pb 0.169 0.793 0.940
Pb 0.522 0.618 0.591
Pb 0.092 0.283 0.916
Br 0.699 0.373 0.259
Br 0.291 0.956 0.247
O 0.918 0.115 0.896
O 0.756 0.865 0.649
O 0.343 0.994 0.830
O 0.554 0.574 0.867
O 0.560 0.301 0.683
O 0.080 0.376 0.644
O 0.190 0.747 0.673
Ba has 7 Br/O at 2.61–3.28 Å; Pb has 3 or 4 Br/O at 2.15–3.12 Å.

The lowest states of the two searches for Pb5Br2O4, in the potential:
group  atoms  Å³/atom  meV/atom
P-1       22    23.33       0.0
P21/m     22    22.50       0.2
P-1       22    23.15       2.4
P1        22    23.35       5.9
P1        22    23.30       8.7
P1        22    23.45      12.1
P1        22    23.50      14.7
P1        22    23.40      29.8
P-1       22    24.25      30.8
P1        22    25.64      32.1
P21/m     22    24.67      34.8
P1        22    23.29      35.0

The lowest of them:
P-1; a 7.268, b 8.806, c 8.825, α 91.9, β 113.3, γ 96.6
Pb 2i 0.813 0.519 0.096
Pb 2i 0.806 0.353 0.489
Pb 2i 0.206 0.271 0.286
Pb 2i 0.791 0.920 0.265
Pb 2i 0.821 0.133 0.880
Br 2i 0.523 0.805 0.936
Br 2i 0.521 0.404 0.701
O 2i 0.012 0.253 0.721
O 2i 0.972 0.048 0.151
O 2i 0.027 0.424 0.367
O 2i 0.982 0.655 0.958
Pb has 3 to 7 Br/O at 2.18–3.46 Å.

The lowest states of the two searches for Pb7Br2O6, in the potential:
group  atoms  Å³/atom  meV/atom
P1        30    22.00       0.0
P3        15    20.77       1.1
P3        15    20.77       1.1
P1        30    21.85       1.1
P21/m     30    21.63       1.9
P-1       30    22.47       3.5
P-1       30    22.42       4.5
P-1       30    22.41       4.5
P-1       30    22.22       5.5
P1        15    22.66       9.2
P1        15    22.66       9.2
P1        15    23.18       9.7

The lowest of them:
P1; a 7.634, b 8.586, c 10.993, α 79.5, β 72.7, γ 74.9
Pb 0.185 0.913 0.667
Pb 0.962 0.608 0.913
Pb 0.965 0.541 0.602
Pb 0.362 0.172 0.357
Pb 0.110 0.920 0.288
Pb 0.034 0.518 0.263
Pb 0.811 0.216 0.518
Pb 0.695 0.905 0.155
Pb 0.429 0.653 0.438
Pb 0.490 0.583 0.117
Pb 0.895 0.204 0.887
Pb 0.672 0.952 0.788
Pb 0.524 0.471 0.792
Pb 0.298 0.211 0.033
Br 0.302 0.274 0.683
Br 0.703 0.838 0.492
Br 0.793 0.291 0.192
Br 0.202 0.842 0.985
O 0.976 0.752 0.726
O 0.915 0.098 0.701
O 0.245 0.652 0.298
O 0.065 0.312 0.417
O 0.710 0.443 0.603
O 0.236 0.921 0.450
O 0.612 0.681 0.249
O 0.380 0.023 0.186
O 0.814 0.474 0.819
O 0.591 0.213 0.898
O 0.310 0.370 0.168
O 0.724 0.814 0.972
Pb has 3 to 5 Br/O at 2.15–3.39 Å.

The lowest of them:
P-1; a 9.027, b 9.544, c 10.384, α 106.7, β 98.8, γ 102.4
Pb 2i 0.822 0.949 0.056
Pb 2i 0.978 0.333 0.189
Pb 2i 0.529 0.141 0.813
Pb 2i 0.732 0.663 0.315
Pb 2i 0.868 0.094 0.430
Pb 2i 0.748 0.838 0.672
Pb 2i 0.640 0.407 0.556
Pb 2i 0.958 0.332 0.853
Pb 2i 0.652 0.570 0.917
Br 1g 0.000 0.500 0.500
Br 2i 0.596 0.213 0.168
Br 1f 0.500 0.000 0.500
O 2i 0.374 0.384 0.513
O 2i 0.245 0.381 0.251
O 2i 0.000 0.187 0.973
O 2i 0.984 0.125 0.245
O 2i 0.844 0.480 0.989
O 2i 0.531 0.349 0.757
O 2i 0.279 0.117 0.773
O 2i 0.866 0.878 0.495
Pb has 3 to 5 Br/O at 2.18–3.49 Å.
